# Powder patterns and thermal motion: Ba3Ta4Ga13, polymorph F1-4

DFT here is VASP in r²SCAN+rVV10.

Ba3Ta4Ga13 is treated as an alloy, with no charges.

Conventional cell of polymorph F1-4 at 300 K, from DFT's static cell and the learned potential's expansion by zero-point and thermal motion together
| Space group | a (Å) | b | c | α (°) | β | γ |
| --- | --- | --- | --- | --- | --- | --- |
| Cm | 48.752 | 4.328 | 8.256 | 90.0 | 92.3 | 90.0 |

Its highest X-ray peaks from 2θ = 3.1° to 70°, simulated for a wavelength of 1.5406 Å and lines 0.12° wide, each given by the reflection that adds the most at its top, and how far the learned potential's own cell would shift that
| h k l | d (Å) | 2θ (°) | Peak's height (highest = 100) | Shift in 2θ (°) |
| --- | --- | --- | --- | --- |
| 2 0 0 | 24.357 | 3.62 | 100 | −0.02 |
| 4 0 0 | 12.178 | 7.25 | 9 | −0.04 |
| 17 1 0 | 2.389 | 37.62 | 3 | −0.15 |
| 1 1 3 | 2.315 | 38.88 | 9 | −0.20 |
| 19 1 0 | 2.206 | 40.88 | 4 | −0.18 |
| 0 2 0 | 2.164 | 41.71 | 7 | −0.04 |

Mean square displacements in F1-4 at 300 K, in the learned potential (Å²)
| Ga | Ba | Ta |
| --- | --- | --- |
| 0.0121 | 0.0099 | 0.0060 |

Limits and warnings
Texture, absorption, anomalous scattering and diffuse scattering are left out.


DFT did not finish relaxing F1-4, so its peaks' angles, and their shifts in the learned potential's cell, are for a cell that
  isn't at DFT's minimum.